# A shear to the peak of the stress for F1-1: CoRe6Au

Its self-consistent runs, the preliminary ones and those for corrections included. Energies and band edges depend on the cutoff and k-points, and different programs and functionals share no zero
| Program | Functional | Cutoff (eV) | Cell | Å³/atom | k-points | Energy (eV) | Pressure (GPa) | Largest force (eV/Å) |
| --- | --- | --- | --- | --- | --- | --- | --- | --- |
| Our DFT code | r2scan+rvv10 | 500 | Re12Co2Au2 | 14.167 | 42 | −167117.54725 | 0.014 | 0.0066 |
| Our DFT code | r2scan+rvv10 | 500 | Re12Co2Au2 | 14.167 | 80 | −167117.54060 | 0.052 | 0.0415 |
| Our DFT code | r2scan+rvv10 | 500 | Re12Co2Au2 | 14.167 | 100 | −167117.52105 | 0.087 | 0.0018 |
| Our DFT code | r2scan+rvv10 | 500 | Re12Co2Au2 | 14.308 | 100 | −167117.48289 | −3.033 | 0.0004 |
| Our DFT code | r2scan+rvv10 | 500 | Re12Co2Au2 | 14.308 | 100 | −167117.48210 | −3.171 | 0.0018 |
| Our DFT code | r2scan+rvv10 | 500 | Re12Co2Au2 | 14.308 | 100 | −167117.47309 | −3.525 | 0.0015 |
| Our DFT code | r2scan+rvv10 | 500 | Re12Co2Au2 | 14.169 | 100 | −167117.52110 | 0.001 | 0.0008 |
| Our DFT code | r2scan+rvv10 | 500 | Re12Co2Au2 | 14.179 | 100 | −167117.22090 | 0.207 | 0.0012 |
| Our DFT code | r2scan+rvv10 | 500 | Re12Co2Au2 | 14.186 | 100 | −167117.22105 | −0.009 | 0.0005 |
| Our DFT code | r2scan+rvv10 | 500 | Re12Co2Au2 | 14.208 | 100 | −167116.34327 | 0.726 | 0.0105 |
| Our DFT code | r2scan+rvv10 | 500 | Re12Co2Au2 | 14.233 | 100 | −167116.34293 | 0.003 | 0.0073 |
| Our DFT code | r2scan+rvv10 | 500 | Re12Co2Au2 | 14.279 | 100 | −167115.51357 | −0.182 | 0.0033 |
| Our DFT code | r2scan+rvv10 | 500 | Re12Co2Au2 | 14.259 | 100 | −167115.51454 | 0.093 | 0.0033 |
| Our DFT code | r2scan+rvv10 | 500 | Re12Co2Au2 | 14.263 | 100 | −167115.51413 | 0.009 | 0.0060 |
| Our DFT code | r2scan+rvv10 | 500 | Re12Co2Au2 | 14.210 | 100 | −167116.83691 | −0.101 | 0.0068 |
| Our DFT code | r2scan+rvv10 | 500 | Re12Co2Au2 | 14.206 | 100 | −167116.83753 | −0.008 | 0.0091 |
| Our DFT code | r2scan+rvv10 | 500 | Re12Co2Au2 | 14.256 | 100 | −167115.87049 | 0.055 | 0.0065 |
| Our DFT code | r2scan+rvv10 | 500 | Re12Co2Au2 | 14.251 | 100 | −167115.87016 | 0.022 | 0.0032 |
| Our DFT code | r2scan+rvv10 | 500 | Re12Co2Au2 | 14.251 | 100 | −167115.86921 | 0.010 | 0.0105 |
| Our DFT code | r2scan+rvv10 | 500 | Re12Co2Au2 | 14.220 | 100 | −167116.60043 | −0.010 | 0.0064 |
| Our DFT code | r2scan+rvv10 | 500 | Re12Co2Au2 | 14.246 | 100 | −167116.08430 | 0.085 | 0.0060 |
| Our DFT code | r2scan+rvv10 | 500 | Re12Co2Au2 | 14.248 | 100 | −167116.08241 | 0.003 | 0.0048 |
